# Thermal conductivity of the lattice: Ba2AuF7, polymorph S3

The nominal charges in Ba2AuF7 are Ba +2, Au +3 and F -1.

Thermal conductivity of the lattice of polymorph S3, from three-phonon and isotope scattering in the learned potential (phono3py, relaxation times, with the terms between branches)
| T (K) | Mean over directions (W/(m K)) | Share from coherence between branches |
| --- | --- | --- |
| 100 | 1.47 | 20% |
| 200 | 1.12 | 38% |
| 300 | 0.999 | 46% |
| 600 | 0.794 | 60% |
| 900 | 0.691 | 68% |

At 300 K, in W/(m K)
| Mean | Error bar | Along a | Along b | Along c | Mean with 30 nm grains |
| --- | --- | --- | --- | --- | --- |
| 1.00 | ±0.22 | 1.48 | 0.975 | 0.539 | 0.912 |

Sources of the error bar of S3, added in quadrature
| Source | Arithmetic | Change (W/(m K)) |
| --- | --- | --- |
| Mesh, carried on to an endless one | (0.999 − 0.944)/(∛(48/24) − 1) | 0.212 |
| Range of the constants | 1.008 − 0.944 | 0.064 |

The conductivity of S3 by mesh, at 300 K in W/(m K)
| Run | Wave vectors | Of those, on the line through Γ along the cell's longest repeat | Along that repeat | Along a | Along b | Along c | Mean | Largest share of the particle part in one mode and its images |
| --- | --- | --- | --- | --- | --- | --- | --- | --- |
| Main | 48 | 1 | 0.538 | 1.48 | 0.975 | 0.539 | 0.999 | 3% |
| Second run | 105 | 3 | 0.660 | 1.48 | 0.998 | 0.662 | 1.05 | 5% |

Diffusivity κ/C and effusivity √(κC) of S3, from the mean conductivity and the harmonic heat capacity
| T (K) | κ (W/(m K)) | C (MJ/(m³ K)) | Diffusivity (mm²/s) | Effusivity (W √s/(m² K)) |
| --- | --- | --- | --- | --- |
| 100 | 1.47 | 1.34 | 1.10 | 1400 |
| 300 | 0.999 | 2.23 | 0.449 | 1490 |
| 600 | 0.794 | 2.45 | 0.325 | 1390 |

The modes of S3 at 300 K, with medians weighted by the heat carried as particles
| Median frequency (THz) | Speed (km/s) | Lifetime (ps) | Mean free path (nm) |
| --- | --- | --- | --- |
| 2.7 | 1.15 | 3.3 | 3.8 |

Anharmonicity of S3
| T (K) | Width ÷ frequency, capped at 100%, mean by heat capacity | Heat capacity in overdamped modes | Anharmonic share of the rms force |
| --- | --- | --- | --- |
| 100 | 1.5% | 0.0% | 18% |
| 300 | 4.4% | 0.0% | 26% |
| 600 | 8.4% | 0.0% | 38% |

Limits and warnings
The bar is the mean's alone, and covers the mesh and the range of the third-order constants, but those constants weren't tested against DFT for S3. It doesn't cover the harmonic supercell's size, four-phonon scattering, the shift of frequencies with temperature or defects, which may matter more.

For Ba in S3 44% of the rms force isn't harmonic at 600 K, so that element's motion is rough from there.
No separate long-range electric term is added to the phonons, so the splitting of longitudinal from transverse optical modes is missing at Γ and rough near it.
The values are for a perfect crystal, and assume that the phase survives at each temperature.

Wall time and hardware
The test of anharmonicity, the third-order constants and phono3py's three runs, in the learned potential, for S3 (60 atoms in the cell): 1,246 s on one H100 and 20 CPU cores, both shared with up to five other calculations.


These are the first run's values, on a mesh. Those of the later run, with no mesh, replace them.